# Thermal conductivity of the lattice: Ga2Ir3Pb3O12, polymorph S58

The nominal charges in Ga2Ir3Pb3O12 are Ga +3, Ir +4, Pb +2 and O -2.

Thermal conductivity of the lattice of polymorph S58, from three-phonon and isotope scattering in the learned potential (phono3py, relaxation times, with the terms between branches)
| T (K) | Mean over directions (W/(m K)) | Share from coherence between branches |
| --- | --- | --- |
| 100 | 5.60 | 1% |
| 200 | 2.73 | 7% |
| 300 | 1.95 | 15% |
| 600 | 1.27 | 36% |
| 900 | 1.06 | 49% |

At 300 K, in W/(m K)
| Mean | Error bar | Along a | Along b | Along c | Mean with 30 nm grains |
| --- | --- | --- | --- | --- | --- |
| 2.0 | ±0.7 | 2.37 | 1.56 | 1.57 | 1.22 |

Sources of the error bar of S58, added in quadrature
| Source | Arithmetic | Change (W/(m K)) |
| --- | --- | --- |
| Mesh, carried on to an endless one | (1.950 − 1.750)/(∛(336/150) − 1) | 0.648 |
| Range of the constants | 1.904 − 1.750 | 0.154 |

Diffusivity κ/C and effusivity √(κC) of S58, from the mean conductivity and the harmonic heat capacity
| T (K) | κ (W/(m K)) | C (MJ/(m³ K)) | Diffusivity (mm²/s) | Effusivity (W √s/(m² K)) |
| --- | --- | --- | --- | --- |
| 100 | 5.60 | 1.05 | 5.31 | 2430 |
| 300 | 1.95 | 2.34 | 0.834 | 2140 |
| 600 | 1.27 | 2.79 | 0.454 | 1880 |

The modes of S58 at 300 K, with medians weighted by the heat carried as particles
| Median frequency (THz) | Speed (km/s) | Lifetime (ps) | Mean free path (nm) |
| --- | --- | --- | --- |
| 1.1 | 1.95 | 13 | 27 |

Anharmonicity of S58
| T (K) | Width ÷ frequency, capped at 100%, mean by heat capacity | Heat capacity in overdamped modes | Anharmonic share of the rms force |
| --- | --- | --- | --- |
| 100 | 0.6% | 0.0% | 18% |
| 300 | 2.2% | 0.0% | 23% |
| 600 | 4.4% | 0.0% | 29% |

Limits and warnings
The bar is the mean's alone, and covers the mesh and the range of the third-order constants, but those constants weren't tested against DFT for S58. It doesn't cover the harmonic supercell's size, four-phonon scattering, the shift of frequencies with temperature or defects, which may matter more. The values along a, b and c understate the anisotropy: on the same mesh the principal values of S58 at 300 K are 1.01, 2.29 and 2.55 W/(m K).
In S58 a coarser mesh changes the value at 300 K by −10%, so it isn't converged to better than that.
The potential has no spins, so magnetic order, its heat capacity and its coupling to the lattice are left out.
No separate long-range electric term is added to the phonons, so the splitting of longitudinal from transverse optical modes is missing at Γ and rough near it.
The values are for a perfect crystal, and assume that the phase survives at each temperature.

Wall time and hardware
The test of anharmonicity, the third-order constants and phono3py's three runs, in the learned potential, for S58 (20 atoms in the cell): 661 s on one H100 and 20 CPU cores, both shared with up to five other calculations.


The mesh misses the longest sound waves, which its part of the bar doesn't cover. In other structures that left the conductivity
  too low as a rule, most of all when cold.